# Phonons of F1-1 in DFT: KRb4Mg9Au4H27

Calculated with VASP (r²SCAN+rVV10) and phonopy.

## The displacements

| Run | Atom | Displacement (Å) | Energy above the undisplaced cell (meV) | Restoring force over displacement (eV/Å²) | Electronic steps |
| --- | --- | --- | --- | --- | --- |
| 1 | H 1 | 0.0200 −0.0000 −0.0000 | 0.80 | 3.871 | 24 |
| 2 | H 1 | −0.0008 0.0200 0.0000 | 0.78 | 3.935 | 21 |
| 3 | H 1 | −0.0091 −0.0058 0.0168 | 0.90 | 4.087 | 23 |
| 4 | H 2 | 0.0200 −0.0000 −0.0000 | 2.11 | 10.004 | 23 |
| 5 | H 2 | −0.0008 0.0200 0.0000 | 0.51 | 1.961 | 23 |
| 6 | H 2 | −0.0091 −0.0058 0.0168 | 0.36 | 2.232 | 27 |
| 7 | H 3 | 0.0200 −0.0000 −0.0000 | 1.00 | 4.873 | 21 |
| 8 | H 3 | −0.0008 0.0200 0.0000 | 0.93 | 4.562 | 21 |
| 9 | H 3 | −0.0091 −0.0058 0.0168 | 0.41 | 2.043 | 22 |
| 10 | H 4 | 0.0200 −0.0000 −0.0000 | 0.72 | 3.862 | 22 |
| 11 | H 4 | −0.0008 0.0200 0.0000 | 0.80 | 4.005 | 24 |
| 12 | H 4 | −0.0091 −0.0058 0.0168 | 0.80 | 4.028 | 24 |
| 13 | H 5 | 0.0200 −0.0000 −0.0000 | 0.32 | 1.378 | 24 |
| 14 | H 5 | −0.0008 0.0200 0.0000 | 1.86 | 8.438 | 23 |
| 15 | H 5 | −0.0091 −0.0058 0.0168 | 0.81 | 3.435 | 26 |
| 16 | H 6 | 0.0200 −0.0000 −0.0000 | 0.97 | 5.190 | 21 |
| 17 | H 6 | −0.0008 0.0200 0.0000 | 0.98 | 4.192 | 23 |
| 18 | H 6 | −0.0091 −0.0058 0.0168 | 0.34 | 1.965 | 20 |
| 19 | H 7 | 0.0200 −0.0000 −0.0000 | 0.91 | 4.117 | 22 |
| 20 | H 7 | −0.0008 0.0200 0.0000 | 0.90 | 4.357 | 22 |
| 21 | H 7 | −0.0091 −0.0058 0.0168 | 0.71 | 3.833 | 21 |
| 22 | H 8 | 0.0200 −0.0000 −0.0000 | 0.28 | 1.476 | 22 |
| 23 | H 8 | −0.0008 0.0200 0.0000 | 1.09 | 5.557 | 22 |
| 24 | H 8 | −0.0091 −0.0058 0.0168 | 0.26 | 1.184 | 22 |
| 25 | H 9 | 0.0200 −0.0000 −0.0000 | 1.05 | 5.032 | 23 |
| 26 | H 9 | −0.0008 0.0200 0.0000 | 0.92 | 4.043 | 21 |
| 27 | H 9 | −0.0091 −0.0058 0.0168 | 0.32 | 2.010 | 22 |
| 28 | H 10 | 0.0200 −0.0000 −0.0000 | 1.18 | 5.720 | 20 |
| 29 | H 10 | −0.0008 0.0200 0.0000 | 0.89 | 4.743 | 22 |
| 30 | H 10 | −0.0091 −0.0058 0.0168 | 0.43 | 2.219 | 23 |
| 31 | H 11 | 0.0200 −0.0000 −0.0000 | 0.31 | 2.014 | 21 |
| 32 | H 11 | −0.0008 0.0200 0.0000 | 1.72 | 6.908 | 23 |
| 33 | H 11 | −0.0091 −0.0058 0.0168 | 1.11 | 4.990 | 21 |
| 34 | H 12 | 0.0200 −0.0000 −0.0000 | 0.78 | 3.583 | 21 |
| 35 | H 12 | −0.0008 0.0200 0.0000 | 0.72 | 3.794 | 22 |
| 36 | H 12 | −0.0091 −0.0058 0.0168 | 0.69 | 3.496 | 20 |
| 37 | H 13 | 0.0200 −0.0000 −0.0000 | 1.03 | 5.260 | 22 |
| 38 | H 13 | −0.0008 0.0200 0.0000 | 0.84 | 4.545 | 21 |
| 39 | H 13 | −0.0091 −0.0058 0.0168 | 0.50 | 2.217 | 21 |
| 40 | H 14 | 0.0200 −0.0000 −0.0000 | 0.35 | 1.871 | 24 |
| 41 | H 14 | −0.0008 0.0200 0.0000 | 1.53 | 8.384 | 22 |
| 42 | H 14 | −0.0091 −0.0058 0.0168 | 0.52 | 2.871 | 23 |
| 43 | H 15 | 0.0200 −0.0000 −0.0000 | 0.68 | 3.473 | 20 |
| 44 | H 15 | −0.0008 0.0200 0.0000 | 0.65 | 3.514 | 22 |
| 45 | H 15 | −0.0091 −0.0058 0.0168 | 0.73 | 3.710 | 23 |
| 46 | H 16 | 0.0200 −0.0000 −0.0000 | 1.00 | 5.092 | 20 |
| 47 | H 16 | −0.0008 0.0200 0.0000 | 0.72 | 4.159 | 23 |
| 48 | H 16 | −0.0091 −0.0058 0.0168 | 0.46 | 2.158 | 22 |
| 49 | H 17 | 0.0200 −0.0000 −0.0000 | 0.52 | 2.269 | 20 |
| 50 | H 17 | −0.0008 0.0200 0.0000 | 1.47 | 6.795 | 24 |
| 51 | H 17 | −0.0091 −0.0058 0.0168 | 0.64 | 3.139 | 20 |
| 52 | H 18 | 0.0200 −0.0000 −0.0000 | 0.76 | 3.887 | 24 |
| 53 | H 18 | −0.0008 0.0200 0.0000 | 0.75 | 3.867 | 22 |
| 54 | H 18 | −0.0091 −0.0058 0.0168 | 0.65 | 3.299 | 25 |
| 55 | H 19 | 0.0200 −0.0000 −0.0000 | 0.77 | 3.580 | 22 |
| 56 | H 19 | −0.0008 0.0200 0.0000 | 0.42 | 1.701 | 20 |
| 57 | H 19 | −0.0091 −0.0058 0.0168 | 0.97 | 5.048 | 22 |
| 58 | H 20 | 0.0200 −0.0000 −0.0000 | 2.59 | 11.580 | 21 |
| 59 | H 20 | −0.0008 0.0200 0.0000 | 0.75 | 3.264 | 24 |
| 60 | H 20 | −0.0091 −0.0058 0.0168 | 0.64 | 3.225 | 22 |
| 61 | H 21 | 0.0200 −0.0000 −0.0000 | 0.67 | 3.209 | 22 |
| 62 | H 21 | −0.0008 0.0200 0.0000 | 0.47 | 2.291 | 23 |
| 63 | H 21 | −0.0091 −0.0058 0.0168 | 1.08 | 5.359 | 23 |
| 64 | H 22 | 0.0200 −0.0000 −0.0000 | 0.80 | 4.184 | 23 |
| 65 | H 22 | −0.0008 0.0200 0.0000 | 0.34 | 1.547 | 22 |
| 66 | H 22 | −0.0091 −0.0058 0.0168 | 1.13 | 5.474 | 23 |
| 67 | H 23 | 0.0200 −0.0000 −0.0000 | 0.31 | 1.464 | 21 |
| 68 | H 23 | −0.0008 0.0200 0.0000 | 1.32 | 7.023 | 21 |
| 69 | H 23 | −0.0091 −0.0058 0.0168 | 0.94 | 5.789 | 22 |
| 70 | H 24 | 0.0200 −0.0000 −0.0000 | 0.78 | 4.068 | 24 |
| 71 | H 24 | −0.0008 0.0200 0.0000 | 0.34 | 1.695 | 22 |
| 72 | H 24 | −0.0091 −0.0058 0.0168 | 1.13 | 5.545 | 22 |
| 73 | H 25 | 0.0200 −0.0000 −0.0000 | 0.82 | 4.053 | 22 |
| 74 | H 25 | −0.0008 0.0200 0.0000 | 0.35 | 1.698 | 22 |
| 75 | H 25 | −0.0091 −0.0058 0.0168 | 1.08 | 5.179 | 22 |
| 76 | H 26 | 0.0200 −0.0000 −0.0000 | 0.33 | 1.654 | 22 |
| 77 | H 26 | −0.0008 0.0200 0.0000 | 1.24 | 6.977 | 22 |
| 78 | H 26 | −0.0091 −0.0058 0.0168 | 0.58 | 3.683 | 23 |
| 79 | H 27 | 0.0200 −0.0000 −0.0000 | 0.75 | 4.081 | 20 |
| 80 | H 27 | −0.0008 0.0200 0.0000 | 0.41 | 1.699 | 22 |
| 81 | H 27 | −0.0091 −0.0058 0.0168 | 1.05 | 5.558 | 21 |
| 82 | Mg 28 | 0.0200 −0.0000 −0.0000 | 2.13 | 10.695 | 23 |
| 83 | Mg 28 | −0.0008 0.0200 0.0000 | 1.26 | 6.256 | 23 |
| 84 | Mg 28 | −0.0091 −0.0058 0.0168 | 1.41 | 6.897 | 22 |
| 85 | Mg 29 | 0.0200 −0.0000 −0.0000 | 2.15 | 10.503 | 22 |
| 86 | Mg 29 | −0.0008 0.0200 0.0000 | 1.25 | 6.171 | 23 |
| 87 | Mg 29 | −0.0091 −0.0058 0.0168 | 1.40 | 7.447 | 22 |
| 88 | Mg 30 | 0.0200 −0.0000 −0.0000 | 2.23 | 10.990 | 21 |
| 89 | Mg 30 | −0.0008 0.0200 0.0000 | 1.39 | 7.353 | 23 |
| 90 | Mg 30 | −0.0091 −0.0058 0.0168 | 1.32 | 6.707 | 22 |
| 91 | Mg 31 | 0.0200 −0.0000 −0.0000 | 2.17 | 10.844 | 24 |
| 92 | Mg 31 | −0.0008 0.0200 0.0000 | 1.56 | 7.491 | 21 |
| 93 | Mg 31 | −0.0091 −0.0058 0.0168 | 1.55 | 7.171 | 30 |
| 94 | Mg 32 | 0.0200 −0.0000 −0.0000 | 2.17 | 10.619 | 21 |
| 95 | Mg 32 | −0.0008 0.0200 0.0000 | 1.08 | 6.490 | 22 |
| 96 | Mg 32 | −0.0091 −0.0058 0.0168 | 1.42 | 7.475 | 23 |
| 97 | Mg 33 | 0.0200 −0.0000 −0.0000 | 2.11 | 10.574 | 22 |
| 98 | Mg 33 | −0.0008 0.0200 0.0000 | 1.34 | 6.520 | 21 |
| 99 | Mg 33 | −0.0091 −0.0058 0.0168 | 1.50 | 7.238 | 22 |
| 100 | Mg 34 | 0.0200 −0.0000 −0.0000 | 1.77 | 8.934 | 23 |
| 101 | Mg 34 | −0.0008 0.0200 0.0000 | 1.05 | 4.868 | 22 |
| 102 | Mg 34 | −0.0091 −0.0058 0.0168 | 1.20 | 5.821 | 20 |
| 103 | Mg 35 | 0.0200 −0.0000 −0.0000 | 1.68 | 8.446 | 21 |
| 104 | Mg 35 | −0.0008 0.0200 0.0000 | 1.02 | 5.000 | 21 |
| 105 | Mg 35 | −0.0091 −0.0058 0.0168 | 1.02 | 4.878 | 22 |
| 106 | Mg 36 | 0.0200 −0.0000 −0.0000 | 1.78 | 9.040 | 23 |
| 107 | Mg 36 | −0.0008 0.0200 0.0000 | 1.00 | 5.152 | 21 |
| 108 | Mg 36 | −0.0091 −0.0058 0.0168 | 1.33 | 6.489 | 22 |
| 109 | K 37 | 0.0200 −0.0000 −0.0000 | 0.35 | 2.111 | 22 |
| 110 | K 37 | −0.0008 0.0200 0.0000 | 0.45 | 2.254 | 22 |
| 111 | K 37 | −0.0091 −0.0058 0.0168 | 0.49 | 2.216 | 26 |
| 112 | Rb 38 | 0.0200 −0.0000 −0.0000 | 0.31 | 1.564 | 21 |
| 113 | Rb 38 | −0.0008 0.0200 0.0000 | 0.23 | 1.039 | 23 |
| 114 | Rb 38 | −0.0091 −0.0058 0.0168 | 0.35 | 1.428 | 22 |
| 115 | Rb 39 | 0.0200 −0.0000 −0.0000 | 0.43 | 2.073 | 22 |
| 116 | Rb 39 | −0.0008 0.0200 0.0000 | 0.47 | 2.020 | 20 |
| 117 | Rb 39 | −0.0091 −0.0058 0.0168 | 0.54 | 2.675 | 24 |
| 118 | Rb 40 | 0.0200 −0.0000 −0.0000 | 0.37 | 1.589 | 21 |
| 119 | Rb 40 | −0.0008 0.0200 0.0000 | 0.56 | 2.947 | 23 |
| 120 | Rb 40 | −0.0091 −0.0058 0.0168 | 0.39 | 2.226 | 22 |
| 121 | Rb 41 | 0.0200 −0.0000 −0.0000 | 0.28 | 1.487 | 21 |
| 122 | Rb 41 | −0.0008 0.0200 0.0000 | 0.43 | 2.579 | 24 |
| 123 | Rb 41 | −0.0091 −0.0058 0.0168 | 0.25 | 1.281 | 24 |
| 124 | Au 42 | 0.0200 −0.0000 −0.0000 | 0.90 | 4.852 | 21 |
| 125 | Au 42 | −0.0008 0.0200 0.0000 | 2.62 | 12.876 | 22 |
| 126 | Au 42 | −0.0091 −0.0058 0.0168 | 1.39 | 6.989 | 22 |
| 127 | Au 43 | 0.0200 −0.0000 −0.0000 | 3.12 | 17.636 | 22 |
| 128 | Au 43 | −0.0008 0.0200 0.0000 | 1.29 | 8.540 | 25 |
| 129 | Au 43 | −0.0091 −0.0058 0.0168 | 1.67 | 8.176 | 25 |
| 130 | Au 44 | 0.0200 −0.0000 −0.0000 | 1.06 | 5.670 | 23 |
| 131 | Au 44 | −0.0008 0.0200 0.0000 | 2.24 | 11.246 | 23 |
| 132 | Au 44 | −0.0091 −0.0058 0.0168 | 1.61 | 7.857 | 23 |
| 133 | Au 45 | 0.0200 −0.0000 −0.0000 | 1.14 | 5.388 | 26 |
| 134 | Au 45 | −0.0008 0.0200 0.0000 | 2.13 | 11.040 | 23 |
| 135 | Au 45 | −0.0091 −0.0058 0.0168 | 2.00 | 9.955 | 24 |
| 136 | H 1 | −0.0200 0.0000 0.0000 | 0.75 | 3.865 | 22 |
| 137 | H 1 | 0.0008 −0.0200 −0.0000 | 0.77 | 3.825 | 23 |
| 138 | H 1 | 0.0091 0.0058 −0.0168 | 0.70 | 3.949 | 23 |
| 139 | H 2 | −0.0200 0.0000 0.0000 | 2.10 | 11.051 | 22 |
| 140 | H 2 | 0.0008 −0.0200 −0.0000 | 0.27 | 1.937 | 21 |
| 141 | H 2 | 0.0091 0.0058 −0.0168 | 0.55 | 2.298 | 21 |
| 142 | H 3 | −0.0200 0.0000 0.0000 | 0.95 | 4.887 | 24 |
| 143 | H 3 | 0.0008 −0.0200 −0.0000 | 0.90 | 4.589 | 25 |
| 144 | H 3 | 0.0091 0.0058 −0.0168 | 0.41 | 2.026 | 21 |
| 145 | H 4 | −0.0200 0.0000 0.0000 | 0.82 | 3.857 | 21 |
| 146 | H 4 | 0.0008 −0.0200 −0.0000 | 0.78 | 3.895 | 20 |
| 147 | H 4 | 0.0091 0.0058 −0.0168 | 0.78 | 3.899 | 23 |
| 148 | H 5 | −0.0200 0.0000 0.0000 | 0.23 | 1.358 | 22 |
| 149 | H 5 | 0.0008 −0.0200 −0.0000 | 1.52 | 8.471 | 21 |
| 150 | H 5 | 0.0091 0.0058 −0.0168 | 0.54 | 3.356 | 24 |
| 151 | H 6 | −0.0200 0.0000 0.0000 | 1.11 | 5.180 | 22 |
| 152 | H 6 | 0.0008 −0.0200 −0.0000 | 0.71 | 4.278 | 25 |
| 153 | H 6 | 0.0091 0.0058 −0.0168 | 0.44 | 1.935 | 23 |
| 154 | H 7 | −0.0200 0.0000 0.0000 | 0.73 | 4.120 | 22 |
| 155 | H 7 | 0.0008 −0.0200 −0.0000 | 0.83 | 4.245 | 24 |
| 156 | H 7 | 0.0091 0.0058 −0.0168 | 0.79 | 3.709 | 21 |
| 157 | H 8 | −0.0200 0.0000 0.0000 | 0.31 | 1.500 | 20 |
| 158 | H 8 | 0.0008 −0.0200 −0.0000 | 1.07 | 5.204 | 22 |
| 159 | H 8 | 0.0091 0.0058 −0.0168 | 0.22 | 1.223 | 23 |
| 160 | H 9 | −0.0200 0.0000 0.0000 | 0.97 | 5.035 | 23 |
| 161 | H 9 | 0.0008 −0.0200 −0.0000 | 0.71 | 4.125 | 22 |
| 162 | H 9 | 0.0091 0.0058 −0.0168 | 0.49 | 1.999 | 21 |
| 163 | H 10 | −0.0200 0.0000 0.0000 | 1.10 | 5.730 | 20 |
| 164 | H 10 | 0.0008 −0.0200 −0.0000 | 0.99 | 4.672 | 24 |
| 165 | H 10 | 0.0091 0.0058 −0.0168 | 0.45 | 2.224 | 23 |
| 166 | H 11 | −0.0200 0.0000 0.0000 | 0.50 | 2.072 | 21 |
| 167 | H 11 | 0.0008 −0.0200 −0.0000 | 1.09 | 7.136 | 23 |
| 168 | H 11 | 0.0091 0.0058 −0.0168 | 0.88 | 4.984 | 23 |
| 169 | H 12 | −0.0200 0.0000 0.0000 | 0.65 | 3.577 | 21 |
| 170 | H 12 | 0.0008 −0.0200 −0.0000 | 0.82 | 3.883 | 22 |
| 171 | H 12 | 0.0091 0.0058 −0.0168 | 0.73 | 3.614 | 22 |
| 172 | H 13 | −0.0200 0.0000 0.0000 | 1.07 | 5.253 | 23 |
| 173 | H 13 | 0.0008 −0.0200 −0.0000 | 0.97 | 4.499 | 21 |
| 174 | H 13 | 0.0091 0.0058 −0.0168 | 0.38 | 2.231 | 21 |
| 175 | H 14 | −0.0200 0.0000 0.0000 | 0.40 | 1.896 | 22 |
| 176 | H 14 | 0.0008 −0.0200 −0.0000 | 1.74 | 8.009 | 20 |
| 177 | H 14 | 0.0091 0.0058 −0.0168 | 0.64 | 2.948 | 19 |
| 178 | H 15 | −0.0200 0.0000 0.0000 | 0.71 | 3.473 | 21 |
| 179 | H 15 | 0.0008 −0.0200 −0.0000 | 0.78 | 3.608 | 21 |
| 180 | H 15 | 0.0091 0.0058 −0.0168 | 0.78 | 3.842 | 22 |
| 181 | H 16 | −0.0200 0.0000 0.0000 | 1.03 | 5.084 | 22 |
| 182 | H 16 | 0.0008 −0.0200 −0.0000 | 0.92 | 4.061 | 21 |
| 183 | H 16 | 0.0091 0.0058 −0.0168 | 0.40 | 2.163 | 20 |
| 184 | H 17 | −0.0200 0.0000 0.0000 | 0.37 | 2.197 | 21 |
| 185 | H 17 | 0.0008 −0.0200 −0.0000 | 1.27 | 6.969 | 21 |
| 186 | H 17 | 0.0091 0.0058 −0.0168 | 0.60 | 3.016 | 24 |
| 187 | H 18 | −0.0200 0.0000 0.0000 | 0.80 | 3.889 | 22 |
| 188 | H 18 | 0.0008 −0.0200 −0.0000 | 0.82 | 3.953 | 21 |
| 189 | H 18 | 0.0091 0.0058 −0.0168 | 0.68 | 3.408 | 21 |
| 190 | H 19 | −0.0200 0.0000 0.0000 | 0.67 | 3.606 | 22 |
| 191 | H 19 | 0.0008 −0.0200 −0.0000 | 0.24 | 1.677 | 20 |
| 192 | H 19 | 0.0091 0.0058 −0.0168 | 1.03 | 4.949 | 23 |
| 193 | H 20 | −0.0200 0.0000 0.0000 | 1.86 | 10.693 | 24 |
| 194 | H 20 | 0.0008 −0.0200 −0.0000 | 0.52 | 3.117 | 22 |
| 195 | H 20 | 0.0091 0.0058 −0.0168 | 0.63 | 3.125 | 19 |
| 196 | H 21 | −0.0200 0.0000 0.0000 | 0.63 | 3.266 | 22 |
| 197 | H 21 | 0.0008 −0.0200 −0.0000 | 0.45 | 2.285 | 22 |
| 198 | H 21 | 0.0091 0.0058 −0.0168 | 1.06 | 5.327 | 21 |
| 199 | H 22 | −0.0200 0.0000 0.0000 | 0.86 | 4.173 | 22 |
| 200 | H 22 | 0.0008 −0.0200 −0.0000 | 0.27 | 1.538 | 25 |
| 201 | H 22 | 0.0091 0.0058 −0.0168 | 1.07 | 5.517 | 24 |
| 202 | H 23 | −0.0200 0.0000 0.0000 | 0.27 | 1.421 | 19 |
| 203 | H 23 | 0.0008 −0.0200 −0.0000 | 1.52 | 7.164 | 21 |
| 204 | H 23 | 0.0091 0.0058 −0.0168 | 1.36 | 5.746 | 22 |
| 205 | H 24 | −0.0200 0.0000 0.0000 | 0.84 | 4.044 | 24 |
| 206 | H 24 | 0.0008 −0.0200 −0.0000 | 0.33 | 1.683 | 21 |
| 207 | H 24 | 0.0091 0.0058 −0.0168 | 1.09 | 5.561 | 21 |
| 208 | H 25 | −0.0200 0.0000 0.0000 | 0.80 | 4.065 | 22 |
| 209 | H 25 | 0.0008 −0.0200 −0.0000 | 0.33 | 1.714 | 19 |
| 210 | H 25 | 0.0091 0.0058 −0.0168 | 1.00 | 5.220 | 22 |
| 211 | H 26 | −0.0200 0.0000 0.0000 | 0.34 | 1.730 | 21 |
| 212 | H 26 | 0.0008 −0.0200 −0.0000 | 1.57 | 7.113 | 24 |
| 213 | H 26 | 0.0091 0.0058 −0.0168 | 0.90 | 3.724 | 22 |
| 214 | H 27 | −0.0200 0.0000 0.0000 | 0.88 | 4.078 | 27 |
| 215 | H 27 | 0.0008 −0.0200 −0.0000 | 0.26 | 1.675 | 21 |
| 216 | H 27 | 0.0091 0.0058 −0.0168 | 1.15 | 5.514 | 21 |
| 217 | Mg 28 | −0.0200 0.0000 0.0000 | 2.18 | 10.689 | 24 |
| 218 | Mg 28 | 0.0008 −0.0200 −0.0000 | 1.26 | 6.301 | 26 |
| 219 | Mg 28 | 0.0091 0.0058 −0.0168 | 1.35 | 6.913 | 25 |
| 220 | Mg 29 | −0.0200 0.0000 0.0000 | 2.05 | 10.497 | 23 |
| 221 | Mg 29 | 0.0008 −0.0200 −0.0000 | 1.22 | 6.201 | 21 |
| 222 | Mg 29 | 0.0091 0.0058 −0.0168 | 1.58 | 7.433 | 23 |
| 223 | Mg 30 | −0.0200 0.0000 0.0000 | 2.16 | 10.993 | 22 |
| 224 | Mg 30 | 0.0008 −0.0200 −0.0000 | 1.55 | 7.346 | 24 |
| 225 | Mg 30 | 0.0091 0.0058 −0.0168 | 1.35 | 6.634 | 21 |
| 226 | Mg 31 | −0.0200 0.0000 0.0000 | 2.16 | 10.836 | 22 |
| 227 | Mg 31 | 0.0008 −0.0200 −0.0000 | 1.42 | 7.448 | 21 |
| 228 | Mg 31 | 0.0091 0.0058 −0.0168 | 1.32 | 7.193 | 23 |
| 229 | Mg 32 | −0.0200 0.0000 0.0000 | 2.08 | 10.637 | 23 |
| 230 | Mg 32 | 0.0008 −0.0200 −0.0000 | 1.51 | 6.448 | 22 |
| 231 | Mg 32 | 0.0091 0.0058 −0.0168 | 1.59 | 7.584 | 21 |
| 232 | Mg 33 | −0.0200 0.0000 0.0000 | 2.11 | 10.563 | 21 |
| 233 | Mg 33 | 0.0008 −0.0200 −0.0000 | 1.26 | 6.464 | 21 |
| 234 | Mg 33 | 0.0091 0.0058 −0.0168 | 1.39 | 7.237 | 20 |
| 235 | Mg 34 | −0.0200 0.0000 0.0000 | 1.79 | 8.893 | 21 |
| 236 | Mg 34 | 0.0008 −0.0200 −0.0000 | 0.88 | 4.789 | 22 |
| 237 | Mg 34 | 0.0091 0.0058 −0.0168 | 1.12 | 5.802 | 20 |
| 238 | Mg 35 | −0.0200 0.0000 0.0000 | 1.70 | 8.454 | 20 |
| 239 | Mg 35 | 0.0008 −0.0200 −0.0000 | 1.01 | 5.162 | 22 |
| 240 | Mg 35 | 0.0091 0.0058 −0.0168 | 0.96 | 5.008 | 22 |
| 241 | Mg 36 | −0.0200 0.0000 0.0000 | 1.84 | 9.043 | 22 |
| 242 | Mg 36 | 0.0008 −0.0200 −0.0000 | 1.05 | 5.108 | 20 |
| 243 | Mg 36 | 0.0091 0.0058 −0.0168 | 1.27 | 6.500 | 26 |
| 244 | K 37 | −0.0200 0.0000 0.0000 | 0.49 | 2.108 | 26 |
| 245 | K 37 | 0.0008 −0.0200 −0.0000 | 0.45 | 2.261 | 25 |
| 246 | K 37 | 0.0091 0.0058 −0.0168 | 0.38 | 2.157 | 22 |
| 247 | Rb 38 | −0.0200 0.0000 0.0000 | 0.32 | 1.584 | 21 |
| 248 | Rb 38 | 0.0008 −0.0200 −0.0000 | 0.18 | 1.022 | 21 |
| 249 | Rb 38 | 0.0091 0.0058 −0.0168 | 0.22 | 1.406 | 22 |
| 250 | Rb 39 | −0.0200 0.0000 0.0000 | 0.40 | 2.051 | 23 |
| 251 | Rb 39 | 0.0008 −0.0200 −0.0000 | 0.34 | 2.005 | 23 |
| 252 | Rb 39 | 0.0091 0.0058 −0.0168 | 0.52 | 2.660 | 23 |
| 253 | Rb 40 | −0.0200 0.0000 0.0000 | 0.27 | 1.595 | 21 |
| 254 | Rb 40 | 0.0008 −0.0200 −0.0000 | 0.59 | 2.866 | 24 |
| 255 | Rb 40 | 0.0091 0.0058 −0.0168 | 0.50 | 2.251 | 21 |
| 256 | Rb 41 | −0.0200 0.0000 0.0000 | 0.31 | 1.500 | 22 |
| 257 | Rb 41 | 0.0008 −0.0200 −0.0000 | 0.59 | 2.538 | 19 |
| 258 | Rb 41 | 0.0091 0.0058 −0.0168 | 0.25 | 1.269 | 22 |
| 259 | Au 42 | −0.0200 0.0000 0.0000 | 1.02 | 4.744 | 22 |
| 260 | Au 42 | 0.0008 −0.0200 −0.0000 | 2.58 | 13.202 | 23 |
| 261 | Au 42 | 0.0091 0.0058 −0.0168 | 1.42 | 7.074 | 22 |
| 262 | Au 43 | −0.0200 0.0000 0.0000 | 3.93 | 17.570 | 24 |
| 263 | Au 43 | 0.0008 −0.0200 −0.0000 | 2.13 | 8.629 | 25 |
| 264 | Au 43 | 0.0091 0.0058 −0.0168 | 1.61 | 8.231 | 23 |
| 265 | Au 44 | −0.0200 0.0000 0.0000 | 1.22 | 5.631 | 23 |
| 266 | Au 44 | 0.0008 −0.0200 −0.0000 | 2.23 | 11.187 | 25 |
| 267 | Au 44 | 0.0091 0.0058 −0.0168 | 1.55 | 7.975 | 24 |
| 268 | Au 45 | −0.0200 0.0000 0.0000 | 0.99 | 5.274 | 21 |
| 269 | Au 45 | 0.0008 −0.0200 −0.0000 | 2.29 | 10.854 | 23 |
| 270 | Au 45 | 0.0091 0.0058 −0.0168 | 2.00 | 10.008 | 24 |

## The run that the report quotes

```
DAV:  16    -0.408530460259E+03    0.12534E-03   -0.97015E-04  3680   0.589E-02    0.347E+00
DAV:  17    -0.408530387267E+03    0.72992E-04   -0.10446E-03  3496   0.565E-02    0.256E-01
DAV:  18    -0.408530418526E+03   -0.31259E-04   -0.25621E-04  2808   0.465E-02    0.277E-01
DAV:  19    -0.408530422720E+03   -0.41940E-05   -0.10180E-04  2280   0.204E-02    0.283E-01
DAV:  20    -0.408530422425E+03    0.29501E-06   -0.29844E-05  1496   0.165E-02    0.304E-01
DAV:  21    -0.408530424649E+03   -0.22233E-05   -0.52805E-06  1928   0.123E-02    0.196E-01
DAV:  22    -0.408530425456E+03   -0.80775E-06   -0.19914E-06  1472   0.857E-03
   1 F= -.40853043E+03 E0= -.40853043E+03  d E =-.147135E-28
```

```
  FREE ENERGIE OF THE ION-ELECTRON SYSTEM (eV)
  ---------------------------------------------------
  free  energy   TOTEN  =      -408.53042546 eV

  energy  without entropy=     -408.53042546  energy(sigma->0) =     -408.53042546
 POSITION                                       TOTAL-FORCE (eV/Angst)
 -----------------------------------------------------------------------------------
      5.81400      6.93952      0.04078        -0.000988     -0.000126     -0.006054
      1.38063      3.02235      4.40707         0.167234     -0.029095      0.014650
      6.20581      0.02087      0.53696        -0.001528     -0.000872     -0.000976
      0.03130      6.92903      0.07694         0.002588     -0.000580      0.000645
      4.13180      3.72224      5.23418        -0.004491     -0.009789     -0.012416
      0.37684      0.05757      0.27881         0.003631     -0.006977      0.002171
      2.93039      6.96003      0.09251        -0.004475     -0.001967     -0.000650
     -0.50586      1.54956      3.29708         0.001435      0.009310      0.002403
      3.26450      0.07624      0.38003        -0.001913     -0.005441      0.002048
      7.31170      5.05240      1.69506        -0.001489      0.002437      0.000183
      4.13971      0.24126      7.52344         0.004522     -0.015925     -0.009948
      7.27749      7.58014      2.03521        -0.003432      0.002157     -0.000952
      1.46870      5.06966      1.56145         0.001583      0.003425     -0.002550
      3.96693      1.42724      2.89943         0.000891      0.006339      0.005899
      1.49222      7.59703      2.04921         0.000767      0.003073      0.002029
      4.37715      4.99277      1.63106         0.000783      0.004959      0.000332
     -0.69306      0.22364      7.60719        -0.003388     -0.005578     -0.004541
      4.37858      7.54601      2.05553         0.000756      0.001724      0.001001
      0.07982      5.71722      6.30328        -0.006436     -0.004032     -0.000268
     -1.82339      3.68169      4.34395         0.148517     -0.057214     -0.020644
      0.15780      6.18969      3.88968        -0.005055      0.001219     -0.001935
      2.79397      5.51893      6.26599         0.001519     -0.001348     -0.001443
      4.18387      7.67150      4.97277        -0.000911      0.004578      0.013502
      2.80512      5.76857      3.84786         0.001854     -0.000087     -0.001037
     -2.88961      5.41345      6.25146        -0.000077     -0.000840     -0.002845
     -1.61806      7.64741      5.09294        -0.000295      0.008167      0.012041
      5.78775      5.99487      3.82971         0.002429     -0.001928      0.003130
      4.36888      8.29882      0.14818         0.000494     -0.000210     -0.001674
      7.28128      8.25797      0.13636        -0.002646     -0.001340      0.003977
      1.46781      8.28370      0.15075        -0.001700      0.004005      0.001488
      5.82865      6.18538      1.86389         0.000117     -0.004144     -0.007297
      0.01765      6.23135      1.93940        -0.002156      0.010205      0.007515
      2.93654      6.19773      1.94286        -0.000019     -0.001937     -0.003240
     -1.38926      5.66303      5.00045        -0.000794     -0.013633     -0.009530
      1.39372      5.04509      5.01604         0.014776      0.029497      0.009286
      4.32172      5.70089      5.06411         0.002233      0.001579     -0.000917
      6.16311     -0.11928      3.47881         0.004475     -0.000484     -0.001186
      1.63541     -0.23681      4.37764         0.001333     -0.004787     -0.003156
      1.66700      2.32082      1.44658         0.002722     -0.004016     -0.008988
     -2.60813      2.24771      6.67648         0.001388      0.003864     -0.003232
      6.09630      2.71726      1.02087         0.002043      0.005326      0.001778
      4.03771      2.61022      4.01739         0.006873      0.002648      0.005809
     -0.26674      3.07027      4.20596        -0.332317      0.065433      0.019741
     -0.99962     -0.84566      6.41943         0.004962     -0.000314     -0.001529
      4.39487     -0.82892      6.32327        -0.005815      0.002720     -0.002620
 -----------------------------------------------------------------------------------
    total drift:                               -0.000449      0.004890      0.005004
```

## Frequencies at the wave vectors that the supercell holds, in THz

This cell holds only Γ, whose frequencies are in the report.

Further known sources of error: the phonons' missing dipole–dipole term.
